# Thermoelectric transport: TiXeO3, polymorph S1

The nominal charges in TiXeO3 are Ti +4, Xe +2 and O -2.

Seebeck coefficient from the bands alone at 300 K, by net doping, for S1 with a gap of 2.33 eV, in μV/K (VASP, r²SCAN without spin–orbit coupling; BoltzTraP2; ± is the largest change with a tenth of the k-points left out)
| State | Carriers | 10¹⁸ per cm³ | 10¹⁹ | 10²⁰ | 10¹⁹, with the rate following the density of states |
| --- | --- | --- | --- | --- | --- |
| S1 | electrons | −676 | −478 ± 2 | −280 | −472 |

Flat bands
The holes of S1 have a mass over 30, so a band's Seebeck coefficient doesn't apply to them.

Spins
No Hubbard term is added. The moments were started opposed, as in the lowest of the calculated orders, and the cell ended with 0.0 μB. That state is kept at every temperature.

No power factor or zT
Neither is given for holes and electrons, since their scattering wasn't calculated.
